# Excerpts of the DFT runs: FeCuNiO3

Calculated with VASP (r²SCAN+rVV10).

The nominal charges in FeCuNiO3 are Fe +2, Cu +2, Ni +2 and O -2.

VASP, the last line of OSZICAR for every state that had DFT:
polymorph F1, state F1-1, 24 atoms: 1 F= -.25079341E+03 E0= -.25079341E+03  d E =-.175320E-11  mag=    27.9996
    E0 / atoms = -250.79341 / 24 = -10.44973 eV
polymorph F2, state F2-1, 12 atoms: 1 F= -.12539465E+03 E0= -.12539465E+03  d E =-.544041E-11  mag=    14.0000
    E0 / atoms = -125.39465 / 12 = -10.44955 eV
polymorph F1, state F1-4, 48 atoms: 1 F= -.50157464E+03 E0= -.50157464E+03  d E =-.149649E-17  mag=    55.9995
    E0 / atoms = -501.57464 / 48 = -10.44947 eV
polymorph F1, state F1-5, 24 atoms: 1 F= -.25078156E+03 E0= -.25078156E+03  d E =-.330674E-11  mag=    27.9998
    E0 / atoms = -250.78156 / 24 = -10.44923 eV
polymorph F2, state F2-9, 48 atoms: 1 F= -.50150086E+03 E0= -.50150086E+03  d E =-.217616E-23  mag=    55.9980
    E0 / atoms = -501.50086 / 48 = -10.44793 eV
polymorph F2, state F2-48, 48 atoms: 1 F= -.50139604E+03 E0= -.50139604E+03  d E =-.175096E-12  mag=    55.9982
    E0 / atoms = -501.39604 / 48 = -10.44575 eV
polymorph F3, state F3-1, 54 atoms: 1 F= -.56402659E+03 E0= -.56402659E+03  d E =-.103734E-12  mag=    63.0008
    E0 / atoms = -564.02659 / 54 = -10.44494 eV
polymorph F2, state F2-202, 48 atoms: 1 F= -.50131435E+03 E0= -.50131395E+03  d E =-.793304E-03  mag=    55.9971
    E0 / atoms = -501.31395 / 48 = -10.44404 eV
polymorph F3, state F3-126, 54 atoms: 1 F= -.56396495E+03 E0= -.56396495E+03  d E =-.198704E-13  mag=    63.0002
    E0 / atoms = -563.96495 / 54 = -10.44380 eV
polymorph F1, state F1-12, 48 atoms: 1 F= -.50126195E+03 E0= -.50126194E+03  d E =-.638798E-05  mag=    55.9988
    E0 / atoms = -501.26194 / 48 = -10.44296 eV
polymorph F3, state F3-722, 54 atoms: 1 F= -.56390532E+03 E0= -.56390532E+03  d E =-.569138E-05  mag=    62.9993
    E0 / atoms = -563.90532 / 54 = -10.44269 eV
polymorph F3, state F3-514, 54 atoms: 1 F= -.56390638E+03 E0= -.56390051E+03  d E =-.117360E-01  mag=    62.9810
    E0 / atoms = -563.90051 / 54 = -10.44260 eV
polymorph S252, state S252, 48 atoms: 1 F= -.50118752E+03 E0= -.50118366E+03  d E =-.771814E-02  mag=    55.8979
    E0 / atoms = -501.18366 / 48 = -10.44133 eV
polymorph S313, state S314, 24 atoms: 1 F= -.25058845E+03 E0= -.25058845E+03  d E =-.321912E-16  mag=    27.9997
    E0 / atoms = -250.58845 / 24 = -10.44119 eV
polymorph S313, state S313, 24 atoms: 1 F= -.25058279E+03 E0= -.25058279E+03  d E =-.375041E-16  mag=    27.9996
    E0 / atoms = -250.58279 / 24 = -10.44095 eV
polymorph F1, state F1-SQS, 48 atoms: 1 F= -.49936135E+03 E0= -.49933630E+03  d E =-.501032E-01  mag=    50.2683
    E0 / atoms = -499.33630 / 48 = -10.40284 eV

VASP's OSZICAR for state F1-4:
       N       E                     dE             d eps       ncg     rms          rms(c)
DAV:   1     0.172150244963E+05    0.17215E+05   -0.19113E+05 50235   0.474E+03
DAV:   2     0.603258729901E+04   -0.11182E+05   -0.99758E+04 43245   0.172E+03
DAV:   3     0.106554517638E+04   -0.49670E+04   -0.46006E+04 56145   0.106E+03
DAV:   4    -0.288932282138E+03   -0.13545E+04   -0.12186E+04 65355   0.715E+02
DAV:   5    -0.621131693540E+03   -0.33220E+03   -0.28661E+03 65460   0.466E+02
DAV:   6    -0.733237960763E+03   -0.11211E+03   -0.10019E+03 68130   0.287E+02    0.103E+02
DAV:   7    -0.544732274519E+03    0.18851E+03   -0.79083E+02 66435   0.446E+02    0.982E+01
DAV:   8    -0.497219763900E+03    0.47513E+02   -0.17856E+02 61155   0.283E+02    0.534E+01
DAV:   9    -0.498130047041E+03   -0.91028E+00   -0.68473E+01 68640   0.977E+01    0.303E+01
DAV:  10    -0.499850046786E+03   -0.17200E+01   -0.24149E+01 68640   0.478E+01    0.232E+01
DAV:  11    -0.500657710864E+03   -0.80766E+00   -0.75294E+00 61605   0.431E+01    0.192E+01
DAV:  12    -0.501271647318E+03   -0.61394E+00   -0.49069E+00 62940   0.225E+01    0.996E+00
DAV:  13    -0.501579887201E+03   -0.30824E+00   -0.20767E+00 64875   0.200E+01    0.486E+00
DAV:  14    -0.501606034619E+03   -0.26147E-01   -0.45045E-01 66105   0.731E+00    0.342E+00
DAV:  15    -0.501599782771E+03    0.62518E-02   -0.12030E-01 68625   0.329E+00    0.260E+00
DAV:  16    -0.501590274260E+03    0.95085E-02   -0.43100E-02 68295   0.351E+00    0.167E+00
DAV:  17    -0.501577983779E+03    0.12290E-01   -0.29862E-02 63450   0.507E+00    0.835E-01
DAV:  18    -0.501575501417E+03    0.24824E-02   -0.20208E-02 63870   0.231E+00    0.480E-01
DAV:  19    -0.501574767879E+03    0.73354E-03   -0.63654E-03 67695   0.114E+00    0.240E-01
DAV:  20    -0.501574603489E+03    0.16439E-03   -0.28089E-03 68430   0.621E-01    0.165E-01
DAV:  21    -0.501574728507E+03   -0.12502E-03   -0.11259E-03 56655   0.373E-01    0.122E-01
DAV:  22    -0.501574630432E+03    0.98075E-04   -0.92487E-05 35175   0.335E-01    0.788E-02
DAV:  23    -0.501574653695E+03   -0.23263E-04   -0.32027E-04 52800   0.206E-01    0.515E-02
DAV:  24    -0.501574642120E+03    0.11575E-04   -0.45051E-05 29430   0.154E-01
   1 F= -.50157464E+03 E0= -.50157464E+03  d E =-.149649E-17  mag=    55.9995

VASP's OUTCAR for state F1-4, positions and forces, with the atoms in the order O O O O O O O O O O O O O O O O O O O O O O O O Fe Fe Fe Fe Fe Fe Fe Fe Ni Ni Ni Ni Ni Ni Ni Ni Cu Cu Cu Cu Cu Cu Cu Cu:
 POSITION                                       TOTAL-FORCE (eV/Angst)
 -----------------------------------------------------------------------------------
      7.49101      4.30464      9.30339         0.001479     -0.001597      0.005178
      5.98595      3.44321     11.54366         0.003076     -0.001358      0.006766
      5.95795      3.44825      4.68709        -0.001740     -0.000716     -0.002560
      1.46770      2.57634      6.94403        -0.001491     -0.000427     -0.004751
      5.97108      3.44854     15.18634         0.001565      0.006840      0.001258
      5.97484      3.46250      1.04609         0.000245     -0.000147     -0.007274
      5.99162      1.70675      9.30976         0.001517     -0.001987      0.006095
      2.97647      3.45406     11.55331        -0.001392      0.001836      0.001728
      2.99892      3.45848      4.69450         0.003538      0.001787     -0.005333
      3.00642      5.19453      6.92920         0.001699      0.001038     -0.006393
      2.99762      3.44806     15.19464        -0.000736     -0.001286      0.006183
      2.97950      3.46240      1.05236         0.000765     -0.007217     -0.000487
      2.97346      1.73742      9.28796        -0.000963      0.000036      0.003520
      4.47348      6.04902     11.55578        -0.002758     -0.000094      0.000875
      1.48610      0.85354      4.68613        -0.002098     -0.001734     -0.002119
      5.95710      5.16409      6.95154        -0.000773     -0.000775     -0.004340
      4.48482      6.03815     15.19883         0.004941     -0.001550      0.002466
      1.49243      0.87308      1.04341         0.007188      0.000950     -0.003389
      4.45270      4.32492      9.29665        -0.001419     -0.000282      0.004160
      7.48016      6.03292     11.54171         0.002142     -0.001814      0.005728
      4.49274      0.86921      4.69487         0.003226      0.001389     -0.006255
      4.50569      2.59675      6.93447         0.001807      0.000686     -0.005205
      7.46886      6.04525     15.18327        -0.007641     -0.004715      0.003171
      4.47754      0.86650      1.05404        -0.007393      0.002483     -0.000895
      1.48478      2.58814     10.62281         0.000568     -0.001738      0.005961
      5.96490      1.72224      5.61894        -0.001482     -0.002162     -0.010388
      7.46939      4.31454     16.23123        -0.000249      0.003055      0.004440
      2.98401      5.17989     10.62040         0.001880     -0.002378      0.008473
      5.97630      1.72094     16.24271         0.001383      0.003988     -0.000520
      4.46632      4.31390      5.61722        -0.002665     -0.002504     -0.008673
      2.99443      1.72045     16.24492        -0.001025      0.004966     -0.000278
      4.47741      2.59705      0.00617        -0.000135      0.006185     -0.004709
      5.96988      3.45697      8.12910        -0.000060     -0.000093      0.000573
      7.46683      4.32054      5.68404         0.001392      0.001344     -0.002311
      2.98565      3.44395      8.10999        -0.001039      0.001259     -0.000731
      5.97777      5.17450     10.55611        -0.001063     -0.001239      0.001189
      1.50410      0.85781      8.11940        -0.000083      0.001520      0.000072
      4.48439      2.58145     10.55410        -0.000140     -0.000509      0.002981
      2.99166      1.72716      5.68367         0.000031      0.001353     -0.002547
      4.46682      0.85788      8.11854        -0.000267      0.001414      0.000120
      5.96146      3.45482     13.36374        -0.002004      0.001653      0.015430
      5.98543      3.46517      2.86328         0.000530     -0.001419     -0.011470
      3.00486      3.44068     13.37767         0.002165      0.000585      0.012912
      2.97132      3.45133      2.87447        -0.000628     -0.002496     -0.010600
      4.49600      6.03431     13.38123         0.000340     -0.003317      0.011495
      1.50541      0.87446      2.86129         0.001398      0.000523     -0.010495
      7.45864      6.05000     13.36084        -0.002480     -0.001077      0.015717
      4.46919      0.85743      2.87565        -0.001153     -0.000260     -0.014766
 -----------------------------------------------------------------------------------
    total drift:                                0.003787      0.010059      0.035215
